# Powder patterns and thermal motion: Sr2HSN, polymorph S14

DFT here is VASP in r²SCAN+rVV10.

The nominal charges in Sr2HSN are Sr +2, H +1, S -2 and N -3.

Conventional cell of polymorph S14 at 300 K, from DFT's static cell and the learned potential's expansion by zero-point and thermal motion together
| Space group | a (Å) | b | c | α (°) | β | γ |
| --- | --- | --- | --- | --- | --- | --- |
| Pm | 6.056 | 8.049 | 24.188 | 90.0 | 90.7 | 90.0 |

Its highest X-ray peaks from 2θ = 3.1° to 70°, simulated for a wavelength of 1.5406 Å and lines 0.12° wide, each given by the reflection that adds the most at its top, and how far the learned potential's own cell would shift that
| h k l | d (Å) | 2θ (°) | Peak's height (highest = 100) | Shift in 2θ (°) |
| --- | --- | --- | --- | --- |
| 1 2 0 | 3.352 | 26.57 | 44 | 0.09 |
| 2 0 0 | 3.028 | 29.48 | 37 | 0.25 |
| 0 2 6 | 2.848 | 31.38 | 100 | 0.02 |
| 2 2 −6 | 2.083 | 43.40 | 21 | 0.21 |
| 2 2 6 | 2.066 | 43.78 | 22 | 0.18 |
| 0 4 0 | 2.012 | 45.02 | 23 | 0.06 |

Mean square displacements in S14 at 300 K, in the learned potential (Å²)
| H | N | S | Sr |
| --- | --- | --- | --- |
| 0.0406 | 0.0113 | 0.0094 | 0.0093 |

Limits and warnings
Texture, absorption, anomalous scattering and diffuse scattering are left out.
With the force constants interpolated between the supercell's own wave vectors, S14 has imaginary modes down to 0.62i THz, which are left out of any sum that meets them. At q = (1/5, 0, 0) in the conventional cell's reciprocal axes, interpolation gives 0.62i THz, and a supercell that holds that wave vector gives 0.75 THz. So that mode is an artefact of the interpolation. False softness tends to overstate the atoms' thermal motion, and makes other values that hang on the lowest modes less sure.
In S14 55% of the rms force at 100 K isn't harmonic, so its values at that temperature and above are rough.
No separate long-range electric term is added to the phonons, so the splitting of longitudinal from transverse optical modes is missing at Γ and rough near it.
Ordinary hydrogen gives neutrons a large incoherent background, and the deuteride's strengths would differ.
